# A test for a moment under strain for F1-431: Zn5Fe5Co5Br24O3

Its self-consistent runs, the preliminary ones and those for corrections included. Energies and band edges depend on the cutoff and k-points, and different programs and functionals share no zero
| Program | Functional | Cutoff (eV) | Cell | Å³/atom | k-points | Energy (eV) | Pressure (GPa) | Largest force (eV/Å) |
| --- | --- | --- | --- | --- | --- | --- | --- | --- |
| Our DFT code | r2scan+rvv10 (spin) | 420 | Zn5Co5Fe5O3Br24 | 23.633 | 13 | −133428.50437 | −0.138 | 0.0490 |
| Our DFT code | r2scan+rvv10 (spin) | 420 | Zn5Co5Fe5O3Br24 | 23.633 | 13 | −133428.50881 | −0.197 | 0.3312 |
| Our DFT code | r2scan+rvv10 (spin) | 420 | Zn5Co5Fe5O3Br24 | 23.633 | 13 | −133428.46863 | −0.155 | 0.0636 |
| Our DFT code | r2scan+rvv10 (spin) | 420 | Zn5Co5Fe5O3Br24 | 23.633 | 13 | −133428.53816 | −0.202 | 0.3278 |
| Our DFT code | r2scan+rvv10 (spin) | 420 | Zn5Co5Fe5O3Br24 | 23.633 | 13 | −133428.54112 | −0.204 | 0.3293 |
| Our DFT code | r2scan+rvv10 (spin) | 420 | Zn5Co5Fe5O3Br24 | 23.633 | 13 | −133428.47880 | −0.153 | 0.0673 |
| Our DFT code | r2scan+rvv10 (spin) | 420 | Zn5Co5Fe5O3Br24 | 23.633 | 13 | −133428.54689 | −0.200 | 0.3286 |
| Our DFT code | r2scan+rvv10 (spin) | 420 | Zn5Co5Fe5O3Br24 | 23.633 | 13 | −133428.46941 | −0.156 | 0.0646 |
| Our DFT code | r2scan+rvv10 (spin) | 420 | Zn5Co5Fe5O3Br24 | 23.633 | 13 | −133428.52293 | −0.187 | 0.3318 |
| Our DFT code | r2scan+rvv10 (spin) | 420 | Zn5Co5Fe5O3Br24 | 23.633 | 13 | −133428.57685 | −0.199 | 0.3317 |
| Our DFT code | r2scan+rvv10 (spin) | 420 | Zn5Co5Fe5O3Br24 | 23.633 | 13 | −133428.56086 | −0.201 | 0.3305 |
| Our DFT code | r2scan+rvv10 (spin) | 500 | Zn5Co5Fe5O3Br24 | 23.633 | 16 | −133427.52457 | −0.351 | 0.4386 |
| Our DFT code | r2scan+rvv10 (spin) | 500 | Zn5Co5Fe5O3Br24 | 23.281 | 13 | −133427.09932 | 0.001 | 0.0015 |
| Our DFT code | r2scan+rvv10 (spin) | 500 | Zn5Co5Fe5O3Br24 | 23.281 | 16 | −133427.81683 | 0.402 | 0.5105 |
